# Local structure and the atoms' vibrations: Mn2Zn3Cu2Ni2Cl18, polymorph S1409

The nominal charges in Mn2Zn3Cu2Ni2Cl18 are Mn +2, Zn +2, Cu +2, Ni +2 and Cl -1.

Local structure and the atoms' vibrations of polymorph S1409: near contacts, from the learned potential's harmonic phonons
| Pair | Contacts in the primitive cell | Mean length (Å) | Static variance (Å²) | Thermal σ² at 20 K (Å²) | At 300 K | Range of lengths (Å) | Range of σ² at 300 K |
| --- | --- | --- | --- | --- | --- | --- | --- |
| Mn–Cl | 24 | 2.517 | 0.0007 | 0.0037 | 0.0087 | 2.451 to 2.586 | 0.0066 to 0.0117 |
| Ni–Cl | 24 | 2.410 | 0.0005 | 0.0035 | 0.0079 | 2.361 to 2.462 | 0.0062 to 0.0104 |
| Cu–Cl from 2.28 Å | 16 | 2.321 | 0.0010 | 0.0031 | 0.0065 | 2.279 to 2.370 | 0.0050 to 0.0081 |
| Cu–Cl from 2.66 Å | 8 | 2.708 | 0.0004 | 0.0060 | 0.0232 | 2.661 to 2.726 | 0.0209 to 0.0254 |
| Zn–Cl | 36 | 2.458 | 0.0018 | 0.0041 | 0.0119 | 2.360 to 2.564 | 0.0069 to 0.0205 |

The atoms' vibrations in S1409, where β is the reduced partition function ratio for a nominal isotope one unit heavier than the element's mean mass
| Element | Kinetic energy at 300 K (meV) | Mean force constant (N/m) | 1000 ln β per mass unit at 300 K | At 600 K |
| --- | --- | --- | --- | --- |
| Cl | 41.77 | 86 | 3.18 | 0.81 |
| Mn | 41.05 | 101 | 1.57 | 0.40 |
| Ni | 41.36 | 123 | 1.68 | 0.43 |
| Cu | 41.13 | 122 | 1.41 | 0.36 |
| Zn | 40.30 | 80 | 0.89 | 0.22 |

Limits and warnings
The motion is harmonic, so the peaks are symmetric. These values have no error bar of their own. In a shaken cell the potential's harmonic forces are 1.01 times r²SCAN+rVV10's (with parallel spins, and U = 3.30 eV on Cu, 1.70 eV on Mn and 2.30 eV on Ni, from the calculation of U), and σ² goes as the inverse square root of that ratio when cold and as its inverse when hot.
The potential has no spins, so magnetic order, its heat capacity and its coupling to the lattice are left out.
In S1409 42% of the rms force at 600 K isn't harmonic, so its values at that temperature and above are rough.
For Zn in S1409 41% of the rms force isn't harmonic at 300 K, so that element's motion is rough from there.
No separate long-range electric term is added to the phonons, so the splitting of longitudinal from transverse optical modes is missing at Γ and rough near it.

Wall time and hardware
The phonons, the pair distributions and the neutron spectra together, in the learned potential, for S1409 (54 atoms in the cell): 33 s on one H100 and 20 CPU cores, both shared with up to five other calculations.
